# Charges and bonding: Cs8Na8LiGaCuAgCl20, polymorph S227

Calculated with VASP (r²SCAN+rVV10, r²SCAN and HSE06).

The nominal charges in Cs8Na8LiGaCuAgCl20 are Cs +1, Na +1, Li +1, Ga +1, Cu +1, Ag +1 and Cl -1.

Charges and bonding of Cs8Na8LiGaCuAgCl20 in polymorph S227
Structure: S227 (P1), 40 atoms
Method: Bader basins of the density in r²SCAN with rVV10, by critic2

Bader charges (e) and basin volumes (Å³), as each element's mean (± is the change with lighter settings and to HSE06, and at least 0.01)
Cs: +0.85 ± 0.01, nominal charge +1, volume 35.3
Na: +0.88 ± 0.01, nominal charge +1, volume 9.6
Li: +0.90 ± 0.01, nominal charge +1, volume 4.0
Ga: +0.66 ± 0.03, nominal charge +1, volume 25.1
Cu: +0.58 ± 0.01, nominal charge +1, volume 19.0
Ag: +0.58 ± 0.01, nominal charge +1, volume 22.9
Cl: -0.83 ± 0.01, nominal charge -1, volume 34.0, sites from -0.89 to -0.75
Nominal charges are assumed with the formula, for every polymorph alike, and need not be this structure's oxidation states

Hirshfeld charges (e), as each element's mean
Cs +0.27, Na +0.20, Li +0.16, Ga +0.25, Cu +0.20, Ag +0.28, Cl -0.23

Least density on the line between neighbours (e/Å³), as a mean, with their mean distance and the ELF there
Cu–Cl: 0.49 at 2.26 Å, ELF 0.22
Ag–Cl: 0.24 at 2.74 Å, ELF 0.12
Ga–Cl: 0.21 at 2.77 Å, ELF 0.21
Li–Cl: 0.11 at 2.46 Å, ELF 0.02
Na–Cl: 0.09 at 2.79 Å, ELF 0.02
Cs–Cl: 0.07 at 3.51 Å, ELF 0.04
Cs–Cu: 0.04 at 4.00 Å, ELF 0.02
Na–Ag: 0.03 at 3.78 Å, ELF 0.02

Range of the smooth density's electrostatic energy at the nuclei, among each element's sites (eV; not core levels: no exchange, correlation or one-centre terms)
Cs 0.20, Na 0.39, Li 0.00, Ga 0.00, Cu 0.00, Ag 0.00, Cl 1.05

Wall time and hardware
Rough PBE steps, only to start the orbitals (for the charges), in VASP at 600 eV, 40 atoms of S227 (P1), 8 k-points, 196 bands: 433 s on 16 CPU cores (Intel(R) Xeon(R) Processor @ 2.80GHz)
r²SCAN+rVV10, self-consistent (for the charges), in VASP at 600 eV, 40 atoms of S227 (P1), 8 k-points, 196 bands: 1253 s on 16 CPU cores (Intel(R) Xeon(R) Processor @ 2.80GHz)
r²SCAN+rVV10, ELF of converged orbitals (for the charges), in VASP at 600 eV, 40 atoms of S227 (P1), 8 k-points, 196 bands: 25 s on 16 CPU cores (Intel(R) Xeon(R) Processor @ 2.80GHz)
Rough PBE steps, only to start the orbitals (for the charges' error bars), in VASP at 500 eV, 40 atoms of S227 (P1), 4 k-points, 194 bands: 56 s on 16 CPU cores (AMD EPYC)
r²SCAN, self-consistent (for the charges' error bars), in VASP at 500 eV, 40 atoms of S227 (P1), 4 k-points, 194 bands: 96 s on 16 CPU cores (AMD EPYC)
HSE06, self-consistent from converged r²SCAN orbitals (for the charges' error bars), in VASP at 500 eV, 40 atoms of S227 (P1), 4 k-points, 176 bands: 924 s on 16 CPU cores (AMD EPYC)
Bader basins in critic2, 40 atoms of S227 (P1), grid 180×180×216: 26.0 s with 16 CPU threads (Intel(R) Xeon(R) Processor @ 2.80GHz)
Hirshfeld charges in critic2, 40 atoms of S227 (P1), grid 180×180×216: 72.8 s with 16 CPU threads (Intel(R) Xeon(R) Processor @ 2.80GHz)
